# Phonons of PbBr2 in DFT: CuBPbBr7

Calculated with VASP (r²SCAN+rVV10) and phonopy.

## The displacements

| Run | Atom | Displacement (Å) | Energy above the undisplaced cell (meV) | Restoring force over displacement (eV/Å²) | Electronic steps |
| --- | --- | --- | --- | --- | --- |
| 1 | Br 1 | 0.0129 0.0153 0.0000 | 0.31 | 2.416 | 11 |
| 2 | Br 1 | −0.0128 0.0000 0.0153 | 1.50 | 3.713 | 11 |
| 3 | Br 17 | 0.0129 0.0153 0.0000 | 0.29 | 3.343 | 11 |
| 4 | Br 17 | −0.0128 0.0000 0.0153 | −0.50 | 3.336 | 11 |
| 5 | Pb 33 | 0.0129 0.0153 0.0000 | 0.43 | 2.594 | 11 |
| 6 | Pb 33 | −0.0128 0.0000 0.0153 | 0.33 | 3.014 | 11 |
| 7 | Br 1 | −0.0129 −0.0153 0.0000 | 0.67 | 2.483 | 11 |
| 8 | Br 1 | 0.0128 0.0000 −0.0153 | 0.03 | 3.911 | 11 |
| 9 | Br 17 | −0.0129 −0.0153 0.0000 | 1.06 | 3.384 | 11 |
| 10 | Br 17 | 0.0128 0.0000 −0.0153 | 1.83 | 3.306 | 11 |
| 11 | Pb 33 | −0.0129 −0.0153 0.0000 | 0.61 | 2.580 | 11 |
| 12 | Pb 33 | 0.0128 0.0000 −0.0153 | 0.84 | 2.847 | 11 |

## The run that the report quotes

```
DAV:   5    -0.135877851449E+04   -0.10207E-02   -0.34735E-03   832   0.250E-01    0.441E-02
DAV:   6    -0.135877855764E+04   -0.43150E-04   -0.20968E-04   904   0.704E-02    0.189E-02
DAV:   7    -0.135877855947E+04   -0.18254E-05   -0.66294E-05   864   0.433E-02    0.593E-03
DAV:   8    -0.135877857085E+04   -0.11379E-04   -0.19437E-05   744   0.159E-02    0.393E-03
DAV:   9    -0.135877857485E+04   -0.39973E-05   -0.94255E-07   392   0.593E-03    0.197E-03
DAV:  10    -0.135877857791E+04   -0.30621E-05   -0.10016E-06   392   0.623E-03    0.542E-04
DAV:  11    -0.135877857875E+04   -0.84048E-06   -0.66613E-07   360   0.569E-03
   1 F= -.13587786E+04 E0= -.13587786E+04  d E =-.650750E-68
```

```
  FREE ENERGIE OF THE ION-ELECTRON SYSTEM (eV)
  ---------------------------------------------------
  free  energy   TOTEN  =     -1358.77857875 eV

  energy  without entropy=    -1358.77857875  energy(sigma->0) =    -1358.77857875
 POSITION                                       TOTAL-FORCE (eV/Angst)
 -----------------------------------------------------------------------------------
     -3.85797      5.91969      1.53533        -0.035073      0.000000      0.024008
      4.14062     10.65544      1.55067         0.013068      0.000694     -0.037019
     -3.87080     15.39119      1.55067         0.014171      0.000000     -0.036930
     -3.87080     10.65544      1.55067         0.013068     -0.000694     -0.037019
     -4.14062      8.28757      8.03280        -0.013172      0.000095      0.036839
     -4.14062      3.55181      8.03280        -0.013172     -0.000095      0.036839
    -12.15204      8.28757      8.03280        -0.015261      0.003944      0.034423
     -4.14062     13.02332      8.03280        -0.015261     -0.003944      0.034423
      0.13491     15.39119      3.24106         0.015486      0.000000      0.035933
      0.13491     10.65544      3.24106         0.014040     -0.000134      0.036829
      0.13491      5.91969      3.24106         0.013879     -0.000000      0.037403
     -7.87650     10.65544      3.24106         0.014040      0.000134      0.036829
     -0.13491      8.28757      6.34241        -0.013352      0.000595     -0.037140
     -8.14633     13.02332      6.34241        -0.013352     -0.000595     -0.037140
     -8.14633      8.28757      6.34241        -0.012294      0.000882     -0.038097
     -8.14633      3.55181      6.34241        -0.012294     -0.000882     -0.038097
     -5.14282      8.28757      4.03110         0.033508     -0.007379      0.093185
     -5.14282      3.55181      4.03110         0.033508      0.007379      0.093185
      2.86859      8.28757      4.03110         0.029093      0.000363      0.100821
     -5.14282     13.02332      4.03110         0.029093     -0.000363      0.100821
     -2.86859      5.91969      5.55238        -0.029703      0.000000     -0.102570
    -10.88001     10.65544      5.55238        -0.029576      0.000297     -0.101035
     -2.86859     15.39119      5.55238        -0.031355     -0.000000     -0.107734
     -2.86859     10.65544      5.55238        -0.029576     -0.000297     -0.101035
     -1.13712      8.28757      0.76064         0.035280      0.006077     -0.101696
     -1.13712      3.55181      0.76064         0.035280     -0.006077     -0.101696
     -1.13712     17.75907      0.76064         0.030687     -0.000250     -0.100628
     -1.13712     13.02332      0.76064         0.030687      0.000250     -0.100628
     -6.87430      5.91969      8.82284        -0.023056      0.000000      0.102362
     -6.87430      1.18394      8.82284        -0.028141     -0.004088      0.102566
     -6.87430     15.39119      8.82284        -0.029110     -0.000000      0.102094
     -6.87430     10.65544      8.82284        -0.028141      0.004088      0.102566
    -10.13982     15.39119      8.72850         0.006330      0.000000      0.023704
    -10.13982     10.65544      8.72850         0.007254     -0.002035      0.022848
    -10.13982      5.91969      8.72850         0.028787      0.000000     -0.006357
     -2.12840     10.65544      8.72850         0.007254      0.002035      0.022848
     -5.88302      8.28757      0.85498        -0.006330      0.003621     -0.028011
      2.12840     13.02332      0.85498        -0.006330     -0.003621     -0.028011
      2.12840      8.28757      0.85498        -0.009161     -0.002183     -0.023097
      2.12840      3.55181      0.85498        -0.009161      0.002183     -0.023097
     -6.13411      5.91969      5.64672         0.005456      0.000000     -0.019058
      1.87731     10.65544      5.64672         0.006393     -0.001772     -0.021776
     -6.13411     15.39119      5.64672         0.009597      0.000000     -0.023479
     -6.13411     10.65544      5.64672         0.006393      0.001772     -0.021776
     -1.87731      8.28757      3.93676        -0.005948      0.001246      0.021970
     -1.87731      3.55181      3.93676        -0.005948     -0.001246      0.021970
     -9.88872      8.28757      3.93676        -0.008794     -0.001163      0.024332
     -1.87731     13.02332      3.93676        -0.008794      0.001163      0.024332
 -----------------------------------------------------------------------------------
    total drift:                                0.000083     -0.000017      0.000012
```

## Frequencies at the wave vectors that the supercell holds, in THz

(−0.250, 0.500, 0.500): 0.73 0.73 0.92 0.92 1.13 1.13 1.16 1.16 1.58 1.58 1.68 1.68 2.02 2.02 2.24 2.24 2.42 2.42 2.44 2.44 2.71 2.71 2.89 2.89 3.22 3.22 3.37 3.37 3.51 3.51 3.91 3.91 4.02 4.02 4.24 4.24

(0.500, 0.000, 0.000): 0.98 0.98 1.01 1.01 1.14 1.14 1.42 1.42 1.73 1.73 1.76 1.76 2.04 2.04 2.08 2.08 2.49 2.49 2.57 2.57 2.71 2.71 2.92 2.92 3.01 3.01 3.11 3.11 3.36 3.36 3.71 3.71 4.01 4.01 4.20 4.20

Further known sources of error: the form of the fit or interpolation; the mesh of k-points or wave vectors.
